# More states and competing phases in DFT: Sr5Ti9Hg3PbO27

DFT here is VASP in r²SCAN+rVV10.

SrTiO3, as DFT relaxed it:
Pm-3m; a 3.897, b 3.897, c 3.897, α 90.0, β 90.0, γ 90.0
Sr 1a 0.000 0.000 0.000
Ti 1b 0.500 0.500 0.500
O 3c 0.500 0.000 0.500
Sr has 12 O at 2.76 Å; Ti has 6 O at 1.95 Å.

The relaxation of SrTiO3 on the coarser k-mesh, printed by the script:
step  energy/eV  volume/Å³  force/(eV/Å)  pressure/GPa  cycles
   1  -69.40062     59.767             0        -1.803       8
   2  -69.40406     59.182             0         0.051      10

VASP's OSZICAR for SrTiO3, on the final 6×6×6 k-mesh:
       N       E                     dE             d eps       ncg     rms          rms(c)
DAV:   1    -0.694370584682E+02   -0.69437E+02   -0.95429E-01  2400   0.866E+00    0.730E+00
DAV:   2    -0.694224707137E+02    0.14588E-01   -0.84081E-02  3072   0.373E+00    0.432E+00
DAV:   3    -0.694247934798E+02   -0.23228E-02   -0.42350E-02  3184   0.237E+00    0.137E+00
DAV:   4    -0.694199428251E+02    0.48507E-02   -0.11657E-02  3360   0.127E+00    0.229E-01
DAV:   5    -0.694199394523E+02    0.33728E-05   -0.57242E-04  2448   0.142E-01    0.310E-01
DAV:   6    -0.694199454261E+02   -0.59738E-05   -0.40999E-05  2976   0.651E-02    0.153E-02
DAV:   7    -0.694199464688E+02   -0.10427E-05   -0.30991E-06  2480   0.120E-02
   1 F= -.69419946E+02 E0= -.69419946E+02  d E =-.674109E-17

PbO2, as DFT relaxed it:
P42/mnm; a 4.964, b 4.964, c 3.413, α 90.0, β 90.0, γ 90.0
Pb 2a 0.000 0.000 0.000
O 4f 0.307 0.307 0.000
Pb has 6 O at 2.16–2.18 Å.

The relaxation of PbO2 on the coarser k-mesh, printed by the script:
step   energy/eV  volume/Å³  force/(eV/Å)  pressure/GPa  cycles
   1  -140.24211     85.017        0.0891         -1.02       9
   2  -140.24897     84.122        0.0162         0.037      10

VASP's OSZICAR for PbO2, on the final 7×5×5 k-mesh:
       N       E                     dE             d eps       ncg     rms          rms(c)
DAV:   1    -0.140243327418E+03   -0.14024E+03   -0.12698E+00  3360   0.169E+01    0.930E-01
DAV:   2    -0.140243872630E+03   -0.54521E-03   -0.63475E-02  4072   0.312E+00    0.488E-01
DAV:   3    -0.140244463064E+03   -0.59043E-03   -0.38542E-03  3472   0.813E-01    0.128E-01
DAV:   4    -0.140244632277E+03   -0.16921E-03   -0.42183E-04  3864   0.206E-01    0.272E-02
DAV:   5    -0.140244623292E+03    0.89847E-05   -0.53127E-05  3728   0.153E-01    0.839E-03
DAV:   6    -0.140244625645E+03   -0.23530E-05   -0.41159E-06  2448   0.214E-02    0.327E-03
DAV:   7    -0.140244624385E+03    0.12597E-05   -0.84931E-07  1736   0.114E-02
   1 F= -.14024462E+03 E0= -.14024462E+03  d E =-.158590E-05

HgO, as DFT relaxed it:
Pnma; a 6.643, b 5.510, c 3.526, α 90.0, β 90.0, γ 90.0
Hg 4c 0.615 0.750 0.749
O 4c 0.864 0.750 0.085
Hg has 2 O at 2.03–2.04 Å.

The relaxation of HgO on the coarser k-mesh, printed by the script:
step   energy/eV  volume/Å³  force/(eV/Å)  pressure/GPa  cycles
   1  -221.35669    133.957        0.0763        -1.792       9
   2  -221.37649    131.292        0.0732        -1.032      11
   3  -221.39059    128.233        0.0065         0.202      13
   4  -221.39096    128.588        0.0019         0.152      13
   5  -221.39083    129.062        0.0023        -0.042      12

VASP's OSZICAR for HgO, on the final 7×4×4 k-mesh:
       N       E                     dE             d eps       ncg     rms          rms(c)
DAV:   1    -0.221415066733E+03   -0.22142E+03   -0.15884E+00  6824   0.135E+01    0.219E+00
DAV:   2    -0.221392512959E+03    0.22554E-01   -0.14449E-01  8128   0.366E+00    0.125E+00
DAV:   3    -0.221391704628E+03    0.80833E-03   -0.10939E-02  7768   0.140E+00    0.513E-01
DAV:   4    -0.221391571877E+03    0.13275E-03   -0.11739E-03  7304   0.272E-01    0.102E-01
DAV:   5    -0.221391577781E+03   -0.59046E-05   -0.22545E-04  7704   0.161E-01    0.442E-02
DAV:   6    -0.221391578786E+03   -0.10047E-05   -0.20376E-05  5808   0.563E-02
   1 F= -.22139158E+03 E0= -.22139158E+03  d E =-.292791-116

SrTi2O5, as DFT relaxed it:
C2; a 16.646, b 3.861, c 9.238, α 90.0, β 102.3, γ 90.0
Sr 4c 0.860 0.496 0.001
Sr 2b 0.000 0.495 0.500
Ti 4c 0.539 0.518 0.209
Ti 4c 0.662 0.490 0.695
Ti 4c 0.707 0.487 0.371
O 4c 0.703 0.493 0.885
O 4c 0.735 0.989 0.396
O 4c 0.828 0.490 0.337
O 4c 0.654 0.492 0.179
O 2a 0.000 0.985 0.000
O 4c 0.535 0.986 0.210
O 4c 0.949 0.986 0.309
O 4c 0.610 0.490 0.430
Sr has 7 or 12 O at 2.51–3.00 Å; Ti has 5 or 6 O at 1.74–2.16 Å, not counting any longer bonds; Ti–Ti contacts of 2.89 Å.

The relaxation of SrTi2O5 on the coarser k-mesh, printed by the script:
step   energy/eV  volume/Å³  force/(eV/Å)  pressure/GPa  cycles
   1  -317.63089    292.973        0.1145        -1.089      11
   2  -317.65036    290.095        0.0208          0.01      15

VASP's OSZICAR for SrTi2O5, on the final 6×3×3 k-mesh:
       N       E                     dE             d eps       ncg     rms          rms(c)
DAV:   1    -0.317988685220E+03   -0.31799E+03   -0.76133E+00 10840   0.224E+01    0.168E+01
DAV:   2    -0.317742078038E+03    0.24661E+00   -0.13694E+00 11352   0.174E+01    0.972E+00
DAV:   3    -0.317718916172E+03    0.23162E-01   -0.41827E-01 11232   0.103E+01    0.437E+00
DAV:   4    -0.317661268821E+03    0.57647E-01   -0.85337E-02 11152   0.518E+00    0.132E+00
DAV:   5    -0.317661096552E+03    0.17227E-03   -0.22326E-02 11512   0.134E+00    0.425E-01
DAV:   6    -0.317661322925E+03   -0.22637E-03   -0.93596E-03 11760   0.760E-01    0.506E-01
DAV:   7    -0.317660974570E+03    0.34836E-03   -0.13120E-03 11320   0.395E-01    0.915E-02
DAV:   8    -0.317661004513E+03   -0.29943E-04   -0.76746E-04 10792   0.158E-01    0.394E-02
DAV:   9    -0.317660995938E+03    0.85748E-05   -0.62532E-05  8704   0.857E-02    0.140E-02
DAV:  10    -0.317660997574E+03   -0.16360E-05   -0.11013E-05  5584   0.366E-02
   1 F= -.31766100E+03 E0= -.31766100E+03  d E =-.612651E-12

HgPbO3, as DFT relaxed it:
R-3; a 5.778, b 5.778, c 14.849, α 90.0, β 90.0, γ 120.0
Hg 6c 0.333 0.667 0.045
Pb 6c 0.000 0.000 0.150
O 18f 0.694 0.641 0.086
Hg has 6 O at 2.25–2.58 Å; Pb has 6 O at 2.16–2.24 Å.

The relaxation of HgPbO3 on the coarser k-mesh, printed by the script:
step   energy/eV  volume/Å³  force/(eV/Å)  pressure/GPa  cycles
   1  -250.62498    145.903        0.1178        -1.549       7
   2  -250.64679    143.126        0.0112         0.005      14

VASP's OSZICAR for HgPbO3, on the final 7×7×7 k-mesh:
       N       E                     dE             d eps       ncg     rms          rms(c)
DAV:   1    -0.250734354922E+03   -0.25073E+03   -0.39551E+00 12892   0.284E+01    0.313E+00
DAV:   2    -0.250639915181E+03    0.94440E-01   -0.33617E-01 15296   0.117E+01    0.105E+00
DAV:   3    -0.250643500870E+03   -0.35857E-02   -0.53641E-02 12411   0.162E+00    0.539E-01
DAV:   4    -0.250643621620E+03   -0.12075E-03   -0.38252E-03 15728   0.678E-01    0.286E-01
DAV:   5    -0.250643725584E+03   -0.10396E-03   -0.95312E-04 13310   0.491E-01    0.367E-02
DAV:   6    -0.250643729886E+03   -0.43018E-05   -0.55231E-05 13832   0.130E-01    0.261E-02
DAV:   7    -0.250643730913E+03   -0.10268E-05   -0.55252E-06  7608   0.345E-02
   1 F= -.25064373E+03 E0= -.25064315E+03  d E =-.116124E-02

SrTi4Pb3O12, as DFT relaxed it:
Amm2; a 7.788, b 7.776, c 8.167, α 90.0, β 90.0, γ 90.0
Sr 2b 0.500 0.000 0.483
Ti 8f 0.748 0.252 0.732
Pb 2b 0.500 0.000 0.967
Pb 2a 0.000 0.000 0.465
Pb 2a 0.000 0.000 0.961
O 4c 0.749 0.000 0.770
O 8f 0.255 0.242 0.513
O 4c 0.252 0.000 0.263
O 4e 0.500 0.256 0.263
O 4d 0.000 0.251 0.268
Sr has 12 O at 2.64–3.05 Å; Ti has 5 O at 1.79–1.98 Å, not counting any longer bonds; Pb has 8 O at 2.50–2.86 Å.

The relaxation of SrTi4Pb3O12 on the coarser k-mesh, printed by the script:
step   energy/eV  volume/Å³  force/(eV/Å)  pressure/GPa  cycles
   1  -371.75807    253.178        0.1373        -1.122      11
   2  -371.78144    249.465        0.1522          -0.1      15
   3  -371.79259    246.892        0.0563         0.383      13
   4  -371.79311    247.503        0.0086          0.08      13
   5  -371.79338    247.288        0.0053         0.059      14

VASP's OSZICAR for SrTi4Pb3O12, on the final 4×4×3 k-mesh:
       N       E                     dE             d eps       ncg     rms          rms(c)
DAV:   1    -0.372111920076E+03   -0.37211E+03   -0.45985E+00  5744   0.250E+01    0.961E+00
DAV:   2    -0.371808754246E+03    0.30317E+00   -0.11277E+00  5920   0.155E+01    0.596E+00
DAV:   3    -0.371790204945E+03    0.18549E-01   -0.19027E-01  5600   0.670E+00    0.325E+00
DAV:   4    -0.371786730749E+03    0.34742E-02   -0.32064E-02  5960   0.209E+00    0.646E-01
DAV:   5    -0.371787058010E+03   -0.32726E-03   -0.72152E-03  6224   0.740E-01    0.261E-01
DAV:   6    -0.371787180371E+03   -0.12236E-03   -0.87840E-04  6056   0.290E-01    0.682E-02
DAV:   7    -0.371787173969E+03    0.64027E-05   -0.18867E-04  5430   0.128E-01    0.280E-02
DAV:   8    -0.371787174466E+03   -0.49724E-06   -0.30613E-05  3688   0.522E-02
   1 F= -.37178717E+03 E0= -.37178717E+03  d E =-.798996E-94

Hg2PbO4, as DFT relaxed it:
Pbam; a 5.928, b 10.013, c 3.356, α 90.0, β 90.0, γ 90.0
Hg 4h 0.569 0.326 0.500
Pb 2c 0.500 0.000 0.000
O 4g 0.603 0.794 0.000
O 4h 0.743 0.025 0.500
Hg has 6 O at 2.28–2.59 Å; Pb has 6 O at 2.15–2.23 Å.

The relaxation of Hg2PbO4 on the coarser k-mesh, printed by the script:
step   energy/eV  volume/Å³  force/(eV/Å)  pressure/GPa  cycles
   1  -361.02935    206.373        0.0823        -1.655       9
   2  -361.07312    202.272        0.0951        -0.107      13
   3  -361.09558    199.341        0.0615         0.375      13
   4  -361.09838    199.319        0.0244         0.119      14
   5  -361.09899    199.214         0.006         0.057      13

VASP's OSZICAR for Hg2PbO4, on the final 7×4×3 k-mesh:
       N       E                     dE             d eps       ncg     rms          rms(c)
DAV:   1    -0.361083824034E+03   -0.36108E+03   -0.28762E+00  5709   0.178E+01    0.169E+00
DAV:   2    -0.361087492665E+03   -0.36686E-02   -0.34424E-01  8344   0.505E+00    0.128E+00
DAV:   3    -0.361089059132E+03   -0.15665E-02   -0.18270E-02  7191   0.168E+00    0.667E-01
DAV:   4    -0.361090017597E+03   -0.95847E-03   -0.53019E-03  8656   0.695E-01    0.190E-01
DAV:   5    -0.361089843492E+03    0.17410E-03   -0.57922E-04  7663   0.374E-01    0.106E-01
DAV:   6    -0.361089863094E+03   -0.19601E-04   -0.24874E-04  7608   0.141E-01    0.463E-02
DAV:   7    -0.361089864131E+03   -0.10368E-05   -0.28485E-05  5338   0.662E-02
   1 F= -.36108986E+03 E0= -.36108970E+03  d E =-.328575E-03
